# Phonons of F3-1 in DFT: Ca5Mg4H14S2

Calculated with VASP (r²SCAN+rVV10) and phonopy.

## The displacements

| Run | Atom | Displacement (Å) | Energy above the undisplaced cell (meV) | Restoring force over displacement (eV/Å²) | Electronic steps |
| --- | --- | --- | --- | --- | --- |
| 1 | H 1 | −0.0106 0.0170 −0.0000 | 0.30 | 3.808 | 10 |
| 2 | H 1 | 0.0098 −0.0025 −0.0173 | 0.52 | 3.506 | 10 |
| 3 | H 1 | −0.0145 −0.0137 −0.0000 | 0.79 | 3.249 | 10 |
| 4 | H 3 | −0.0106 0.0170 −0.0000 | 0.98 | 3.202 | 10 |
| 5 | H 3 | 0.0098 −0.0025 −0.0173 | 1.00 | 4.215 | 10 |
| 6 | H 3 | −0.0145 −0.0137 −0.0000 | 0.59 | 3.186 | 10 |
| 7 | H 5 | −0.0106 0.0170 −0.0000 | 0.33 | 3.382 | 10 |
| 8 | H 5 | 0.0098 −0.0025 −0.0173 | 0.20 | 2.694 | 10 |
| 9 | H 5 | −0.0145 −0.0137 −0.0000 | 0.49 | 1.913 | 10 |
| 10 | H 7 | −0.0106 0.0170 −0.0000 | 0.81 | 2.905 | 10 |
| 11 | H 7 | 0.0098 −0.0025 −0.0173 | 0.64 | 4.238 | 10 |
| 12 | H 7 | −0.0145 −0.0137 −0.0000 | 0.55 | 2.808 | 10 |
| 13 | H 9 | −0.0106 0.0170 −0.0000 | 0.31 | 3.570 | 10 |
| 14 | H 9 | 0.0098 −0.0025 −0.0173 | 1.12 | 4.830 | 10 |
| 15 | H 9 | −0.0145 −0.0137 −0.0000 | 0.65 | 3.665 | 10 |
| 16 | H 11 | −0.0106 0.0170 −0.0000 | 1.07 | 4.390 | 10 |
| 17 | H 11 | 0.0098 −0.0025 −0.0173 | 1.05 | 5.830 | 10 |
| 18 | H 11 | −0.0145 −0.0137 −0.0000 | 0.55 | 1.631 | 10 |
| 19 | H 13 | −0.0106 0.0170 −0.0000 | 0.67 | 4.928 | 10 |
| 20 | H 13 | 0.0098 −0.0025 −0.0173 | 0.96 | 3.229 | 10 |
| 21 | H 13 | −0.0145 −0.0137 −0.0000 | 0.91 | 2.296 | 10 |
| 22 | H 15 | −0.0106 0.0170 −0.0000 | 0.53 | 2.677 | 10 |
| 23 | H 15 | 0.0098 −0.0025 −0.0173 | 1.02 | 5.915 | 10 |
| 24 | H 15 | −0.0145 −0.0137 −0.0000 | 0.85 | 3.910 | 10 |
| 25 | H 17 | −0.0106 0.0170 −0.0000 | 0.32 | 2.670 | 10 |
| 26 | H 17 | 0.0098 −0.0025 −0.0173 | 0.69 | 2.410 | 10 |
| 27 | H 17 | −0.0145 −0.0137 −0.0000 | 0.62 | 3.133 | 10 |
| 28 | H 19 | −0.0106 0.0170 −0.0000 | 0.62 | 2.409 | 10 |
| 29 | H 19 | 0.0098 −0.0025 −0.0173 | 0.64 | 2.888 | 10 |
| 30 | H 19 | −0.0145 −0.0137 −0.0000 | 0.40 | 4.367 | 10 |
| 31 | H 21 | −0.0106 0.0170 −0.0000 | 0.90 | 4.530 | 10 |
| 32 | H 21 | 0.0098 −0.0025 −0.0173 | 0.45 | 3.141 | 10 |
| 33 | H 21 | −0.0145 −0.0137 −0.0000 | 1.19 | 4.971 | 10 |
| 34 | H 23 | −0.0106 0.0170 −0.0000 | 0.51 | 3.067 | 10 |
| 35 | H 23 | 0.0098 −0.0025 −0.0173 | 1.18 | 5.386 | 10 |
| 36 | H 23 | −0.0145 −0.0137 −0.0000 | 0.48 | 3.356 | 10 |
| 37 | H 25 | −0.0106 0.0170 −0.0000 | 0.71 | 3.080 | 10 |
| 38 | H 25 | 0.0098 −0.0025 −0.0173 | 0.95 | 3.335 | 10 |
| 39 | H 25 | −0.0145 −0.0137 −0.0000 | 0.47 | 3.405 | 10 |
| 40 | H 27 | −0.0106 0.0170 −0.0000 | 0.71 | 3.549 | 10 |
| 41 | H 27 | 0.0098 −0.0025 −0.0173 | 0.63 | 4.362 | 10 |
| 42 | H 27 | −0.0145 −0.0137 −0.0000 | 0.55 | 2.610 | 10 |
| 43 | H 29 | −0.0106 0.0170 −0.0000 | 0.60 | 3.145 | 10 |
| 44 | H 29 | 0.0098 −0.0025 −0.0173 | 0.84 | 4.874 | 10 |
| 45 | H 29 | −0.0145 −0.0137 −0.0000 | 0.98 | 4.533 | 10 |
| 46 | H 31 | −0.0106 0.0170 −0.0000 | 0.84 | 4.782 | 10 |
| 47 | H 31 | 0.0098 −0.0025 −0.0173 | 0.56 | 2.786 | 10 |
| 48 | H 31 | −0.0145 −0.0137 −0.0000 | 0.88 | 3.813 | 10 |
| 49 | H 33 | −0.0106 0.0170 −0.0000 | 0.88 | 4.342 | 10 |
| 50 | H 33 | 0.0098 −0.0025 −0.0173 | 0.45 | 3.170 | 10 |
| 51 | H 33 | −0.0145 −0.0137 −0.0000 | 0.54 | 2.181 | 10 |
| 52 | H 35 | −0.0106 0.0170 −0.0000 | 0.87 | 3.039 | 10 |
| 53 | H 35 | 0.0098 −0.0025 −0.0173 | 0.83 | 4.242 | 10 |
| 54 | H 35 | −0.0145 −0.0137 −0.0000 | 0.45 | 3.052 | 10 |
| 55 | H 37 | −0.0106 0.0170 −0.0000 | 0.37 | 3.195 | 10 |
| 56 | H 37 | 0.0098 −0.0025 −0.0173 | 0.35 | 2.641 | 10 |
| 57 | H 37 | −0.0145 −0.0137 −0.0000 | 0.89 | 4.387 | 10 |
| 58 | H 39 | −0.0106 0.0170 −0.0000 | 0.55 | 2.469 | 10 |
| 59 | H 39 | 0.0098 −0.0025 −0.0173 | 0.47 | 2.305 | 10 |
| 60 | H 39 | −0.0145 −0.0137 −0.0000 | 1.11 | 6.023 | 10 |
| 61 | H 41 | −0.0106 0.0170 −0.0000 | 0.36 | 2.517 | 10 |
| 62 | H 41 | 0.0098 −0.0025 −0.0173 | 0.82 | 2.030 | 10 |
| 63 | H 41 | −0.0145 −0.0137 −0.0000 | 0.86 | 3.741 | 10 |
| 64 | H 43 | −0.0106 0.0170 −0.0000 | 0.77 | 3.936 | 10 |
| 65 | H 43 | 0.0098 −0.0025 −0.0173 | 0.70 | 4.047 | 10 |
| 66 | H 43 | −0.0145 −0.0137 −0.0000 | 0.62 | 2.214 | 10 |
| 67 | H 45 | −0.0106 0.0170 −0.0000 | 0.59 | 3.780 | 10 |
| 68 | H 45 | 0.0098 −0.0025 −0.0173 | 0.78 | 3.878 | 10 |
| 69 | H 45 | −0.0145 −0.0137 −0.0000 | 0.94 | 3.803 | 10 |
| 70 | H 47 | −0.0106 0.0170 −0.0000 | 0.64 | 2.507 | 10 |
| 71 | H 47 | 0.0098 −0.0025 −0.0173 | 0.85 | 3.492 | 10 |
| 72 | H 47 | −0.0145 −0.0137 −0.0000 | 0.40 | 2.772 | 10 |
| 73 | H 49 | −0.0106 0.0170 −0.0000 | 0.55 | 4.004 | 10 |
| 74 | H 49 | 0.0098 −0.0025 −0.0173 | 0.76 | 3.958 | 10 |
| 75 | H 49 | −0.0145 −0.0137 −0.0000 | 0.94 | 3.717 | 10 |
| 76 | H 51 | −0.0106 0.0170 −0.0000 | 0.77 | 3.204 | 10 |
| 77 | H 51 | 0.0098 −0.0025 −0.0173 | 0.92 | 3.381 | 10 |
| 78 | H 51 | −0.0145 −0.0137 −0.0000 | 0.56 | 3.196 | 10 |
| 79 | H 53 | −0.0106 0.0170 −0.0000 | 0.96 | 4.111 | 10 |
| 80 | H 53 | 0.0098 −0.0025 −0.0173 | 1.05 | 4.146 | 10 |
| 81 | H 53 | −0.0145 −0.0137 −0.0000 | 0.36 | 3.673 | 10 |
| 82 | H 55 | −0.0106 0.0170 −0.0000 | 1.22 | 3.769 | 10 |
| 83 | H 55 | 0.0098 −0.0025 −0.0173 | 0.05 | 4.389 | 10 |
| 84 | H 55 | −0.0145 −0.0137 −0.0000 | 0.68 | 3.588 | 10 |
| 85 | Mg 57 | −0.0106 0.0170 −0.0000 | 1.39 | 6.105 | 10 |
| 86 | Mg 57 | 0.0098 −0.0025 −0.0173 | 1.71 | 7.897 | 10 |
| 87 | Mg 57 | −0.0145 −0.0137 −0.0000 | 1.31 | 6.951 | 10 |
| 88 | Mg 59 | −0.0106 0.0170 −0.0000 | 1.19 | 5.550 | 10 |
| 89 | Mg 59 | 0.0098 −0.0025 −0.0173 | 1.47 | 8.592 | 10 |
| 90 | Mg 59 | −0.0145 −0.0137 −0.0000 | 1.22 | 4.981 | 10 |
| 91 | Mg 61 | −0.0106 0.0170 −0.0000 | 1.59 | 7.696 | 10 |
| 92 | Mg 61 | 0.0098 −0.0025 −0.0173 | 1.45 | 7.323 | 10 |
| 93 | Mg 61 | −0.0145 −0.0137 −0.0000 | 1.25 | 5.546 | 10 |
| 94 | Mg 63 | −0.0106 0.0170 −0.0000 | 0.82 | 4.751 | 10 |
| 95 | Mg 63 | 0.0098 −0.0025 −0.0173 | 1.20 | 5.464 | 10 |
| 96 | Mg 63 | −0.0145 −0.0137 −0.0000 | 1.28 | 5.456 | 10 |
| 97 | Mg 65 | −0.0106 0.0170 −0.0000 | 1.11 | 6.060 | 10 |
| 98 | Mg 65 | 0.0098 −0.0025 −0.0173 | 1.51 | 8.477 | 10 |
| 99 | Mg 65 | −0.0145 −0.0137 −0.0000 | 0.93 | 4.355 | 10 |
| 100 | Mg 67 | −0.0106 0.0170 −0.0000 | 1.70 | 9.242 | 10 |
| 101 | Mg 67 | 0.0098 −0.0025 −0.0173 | 1.41 | 6.373 | 10 |
| 102 | Mg 67 | −0.0145 −0.0137 −0.0000 | 1.25 | 6.093 | 10 |
| 103 | Mg 69 | −0.0106 0.0170 −0.0000 | 1.16 | 6.408 | 10 |
| 104 | Mg 69 | 0.0098 −0.0025 −0.0173 | 1.62 | 7.677 | 10 |
| 105 | Mg 69 | −0.0145 −0.0137 −0.0000 | 1.14 | 6.050 | 10 |
| 106 | Mg 71 | −0.0106 0.0170 −0.0000 | 1.14 | 4.841 | 10 |
| 107 | Mg 71 | 0.0098 −0.0025 −0.0173 | 1.10 | 5.605 | 10 |
| 108 | Mg 71 | −0.0145 −0.0137 −0.0000 | 0.69 | 4.485 | 10 |
| 109 | S 73 | −0.0106 0.0170 −0.0000 | 1.32 | 6.717 | 10 |
| 110 | S 73 | 0.0098 −0.0025 −0.0173 | 0.59 | 5.847 | 10 |
| 111 | S 73 | −0.0145 −0.0137 −0.0000 | 1.48 | 6.512 | 10 |
| 112 | S 75 | −0.0106 0.0170 −0.0000 | 1.33 | 7.168 | 10 |
| 113 | S 75 | 0.0098 −0.0025 −0.0173 | 1.87 | 6.709 | 10 |
| 114 | S 75 | −0.0145 −0.0137 −0.0000 | 0.71 | 7.457 | 10 |
| 115 | S 77 | −0.0106 0.0170 −0.0000 | 1.28 | 6.398 | 10 |
| 116 | S 77 | 0.0098 −0.0025 −0.0173 | 0.67 | 4.599 | 10 |
| 117 | S 77 | −0.0145 −0.0137 −0.0000 | 1.30 | 6.315 | 10 |
| 118 | S 79 | −0.0106 0.0170 −0.0000 | 0.84 | 6.155 | 10 |
| 119 | S 79 | 0.0098 −0.0025 −0.0173 | 1.67 | 5.084 | 10 |
| 120 | S 79 | −0.0145 −0.0137 −0.0000 | 1.02 | 6.184 | 10 |
| 121 | Ca 81 | −0.0106 0.0170 −0.0000 | 1.51 | 7.171 | 10 |
| 122 | Ca 81 | 0.0098 −0.0025 −0.0173 | 1.53 | 7.640 | 10 |
| 123 | Ca 81 | −0.0145 −0.0137 −0.0000 | 1.83 | 5.955 | 10 |
| 124 | Ca 83 | −0.0106 0.0170 −0.0000 | 1.67 | 5.294 | 10 |
| 125 | Ca 83 | 0.0098 −0.0025 −0.0173 | 0.95 | 5.653 | 10 |
| 126 | Ca 83 | −0.0145 −0.0137 −0.0000 | 1.36 | 7.007 | 10 |
| 127 | Ca 85 | −0.0106 0.0170 −0.0000 | 1.07 | 7.316 | 10 |
| 128 | Ca 85 | 0.0098 −0.0025 −0.0173 | 1.50 | 6.930 | 10 |
| 129 | Ca 85 | −0.0145 −0.0137 −0.0000 | 1.42 | 6.499 | 10 |
| 130 | Ca 87 | −0.0106 0.0170 −0.0000 | 1.45 | 6.995 | 10 |
| 131 | Ca 87 | 0.0098 −0.0025 −0.0173 | 1.19 | 6.752 | 10 |
| 132 | Ca 87 | −0.0145 −0.0137 −0.0000 | 1.67 | 6.588 | 10 |
| 133 | Ca 89 | −0.0106 0.0170 −0.0000 | 1.32 | 6.132 | 10 |
| 134 | Ca 89 | 0.0098 −0.0025 −0.0173 | 1.87 | 7.707 | 10 |
| 135 | Ca 89 | −0.0145 −0.0137 −0.0000 | 0.73 | 7.328 | 10 |
| 136 | Ca 91 | −0.0106 0.0170 −0.0000 | 1.20 | 6.431 | 10 |
| 137 | Ca 91 | 0.0098 −0.0025 −0.0173 | 1.16 | 5.597 | 10 |
| 138 | Ca 91 | −0.0145 −0.0137 −0.0000 | 1.86 | 6.219 | 10 |
| 139 | Ca 93 | −0.0106 0.0170 −0.0000 | 1.91 | 5.636 | 10 |
| 140 | Ca 93 | 0.0098 −0.0025 −0.0173 | 0.92 | 5.945 | 10 |
| 141 | Ca 93 | −0.0145 −0.0137 −0.0000 | 1.77 | 8.303 | 10 |
| 142 | Ca 95 | −0.0106 0.0170 −0.0000 | 1.28 | 7.685 | 10 |
| 143 | Ca 95 | 0.0098 −0.0025 −0.0173 | 1.49 | 7.289 | 10 |
| 144 | Ca 95 | −0.0145 −0.0137 −0.0000 | 1.12 | 5.850 | 10 |
| 145 | Ca 97 | −0.0106 0.0170 −0.0000 | 1.54 | 6.770 | 10 |
| 146 | Ca 97 | 0.0098 −0.0025 −0.0173 | 1.95 | 8.689 | 10 |
| 147 | Ca 97 | −0.0145 −0.0137 −0.0000 | 1.48 | 7.999 | 10 |
| 148 | Ca 99 | −0.0106 0.0170 −0.0000 | 1.69 | 7.670 | 10 |
| 149 | Ca 99 | 0.0098 −0.0025 −0.0173 | 1.46 | 6.525 | 10 |
| 150 | Ca 99 | −0.0145 −0.0137 −0.0000 | 0.77 | 7.155 | 10 |
| 151 | H 1 | 0.0106 −0.0170 0.0000 | 1.25 | 3.930 | 10 |
| 152 | H 1 | −0.0098 0.0025 0.0173 | 0.88 | 3.489 | 10 |
| 153 | H 1 | 0.0145 0.0137 0.0000 | 0.51 | 3.265 | 10 |
| 154 | H 3 | 0.0106 −0.0170 0.0000 | 0.31 | 3.212 | 10 |
| 155 | H 3 | −0.0098 0.0025 0.0173 | 0.68 | 4.201 | 10 |
| 156 | H 3 | 0.0145 0.0137 0.0000 | 0.70 | 3.262 | 10 |
| 157 | H 5 | 0.0106 −0.0170 0.0000 | 1.02 | 3.368 | 10 |
| 158 | H 5 | −0.0098 0.0025 0.0173 | 0.86 | 2.631 | 10 |
| 159 | H 5 | 0.0145 0.0137 0.0000 | 0.27 | 1.904 | 10 |
| 160 | H 7 | 0.0106 −0.0170 0.0000 | 0.36 | 2.933 | 10 |
| 161 | H 7 | −0.0098 0.0025 0.0173 | 1.07 | 4.295 | 10 |
| 162 | H 7 | 0.0145 0.0137 0.0000 | 0.58 | 2.815 | 10 |
| 163 | H 9 | 0.0106 −0.0170 0.0000 | 1.11 | 3.526 | 10 |
| 164 | H 9 | −0.0098 0.0025 0.0173 | 0.80 | 4.767 | 10 |
| 165 | H 9 | 0.0145 0.0137 0.0000 | 0.82 | 3.658 | 10 |
| 166 | H 11 | 0.0106 −0.0170 0.0000 | 0.70 | 4.457 | 10 |
| 167 | H 11 | −0.0098 0.0025 0.0173 | 1.33 | 6.090 | 10 |
| 168 | H 11 | 0.0145 0.0137 0.0000 | 0.10 | 1.636 | 10 |
| 169 | H 13 | 0.0106 −0.0170 0.0000 | 1.25 | 4.700 | 10 |
| 170 | H 13 | −0.0098 0.0025 0.0173 | 0.35 | 3.280 | 10 |
| 171 | H 13 | 0.0145 0.0137 0.0000 | −0.01 | 2.222 | 10 |
| 172 | H 15 | 0.0106 −0.0170 0.0000 | 0.53 | 2.654 | 10 |
| 173 | H 15 | −0.0098 0.0025 0.0173 | 1.29 | 5.648 | 10 |
| 174 | H 15 | 0.0145 0.0137 0.0000 | 0.71 | 3.936 | 10 |
| 175 | H 17 | 0.0106 −0.0170 0.0000 | 0.75 | 2.668 | 10 |
| 176 | H 17 | −0.0098 0.0025 0.0173 | 0.25 | 2.311 | 10 |
| 177 | H 17 | 0.0145 0.0137 0.0000 | 0.62 | 3.093 | 10 |
| 178 | H 19 | 0.0106 −0.0170 0.0000 | 0.34 | 2.405 | 10 |
| 179 | H 19 | −0.0098 0.0025 0.0173 | 0.51 | 2.859 | 10 |
| 180 | H 19 | 0.0145 0.0137 0.0000 | 1.30 | 4.158 | 10 |
| 181 | H 21 | 0.0106 −0.0170 0.0000 | 0.92 | 4.576 | 10 |
| 182 | H 21 | −0.0098 0.0025 0.0173 | 0.81 | 3.169 | 10 |
| 183 | H 21 | 0.0145 0.0137 0.0000 | 0.77 | 4.834 | 10 |
| 184 | H 23 | 0.0106 −0.0170 0.0000 | 0.71 | 3.025 | 10 |
| 185 | H 23 | −0.0098 0.0025 0.0173 | 0.95 | 5.293 | 10 |
| 186 | H 23 | 0.0145 0.0137 0.0000 | 0.86 | 3.350 | 10 |
| 187 | H 25 | 0.0106 −0.0170 0.0000 | 0.54 | 3.168 | 10 |
| 188 | H 25 | −0.0098 0.0025 0.0173 | 0.39 | 3.347 | 10 |
| 189 | H 25 | 0.0145 0.0137 0.0000 | 0.88 | 3.335 | 10 |
| 190 | H 27 | 0.0106 −0.0170 0.0000 | 0.72 | 3.605 | 10 |
| 191 | H 27 | −0.0098 0.0025 0.0173 | 1.16 | 4.602 | 10 |
| 192 | H 27 | 0.0145 0.0137 0.0000 | 0.49 | 2.614 | 10 |
| 193 | H 29 | 0.0106 −0.0170 0.0000 | 0.68 | 3.251 | 10 |
| 194 | H 29 | −0.0098 0.0025 0.0173 | 1.10 | 4.821 | 10 |
| 195 | H 29 | 0.0145 0.0137 0.0000 | 0.81 | 4.415 | 10 |
| 196 | H 31 | 0.0106 −0.0170 0.0000 | 1.12 | 5.012 | 10 |
| 197 | H 31 | −0.0098 0.0025 0.0173 | 0.56 | 2.796 | 10 |
| 198 | H 31 | 0.0145 0.0137 0.0000 | 0.66 | 3.917 | 10 |
| 199 | H 33 | 0.0106 −0.0170 0.0000 | 0.86 | 4.361 | 10 |
| 200 | H 33 | −0.0098 0.0025 0.0173 | 0.81 | 3.119 | 10 |
| 201 | H 33 | 0.0145 0.0137 0.0000 | 0.35 | 2.247 | 10 |
| 202 | H 35 | 0.0106 −0.0170 0.0000 | 0.35 | 3.066 | 10 |
| 203 | H 35 | −0.0098 0.0025 0.0173 | 0.88 | 4.301 | 10 |
| 204 | H 35 | 0.0145 0.0137 0.0000 | 0.77 | 3.054 | 10 |
| 205 | H 37 | 0.0106 −0.0170 0.0000 | 0.91 | 3.203 | 10 |
| 206 | H 37 | −0.0098 0.0025 0.0173 | 0.71 | 2.659 | 10 |
| 207 | H 37 | 0.0145 0.0137 0.0000 | 0.85 | 4.304 | 10 |
| 208 | H 39 | 0.0106 −0.0170 0.0000 | 0.43 | 2.427 | 10 |
| 209 | H 39 | −0.0098 0.0025 0.0173 | 0.45 | 2.288 | 10 |
| 210 | H 39 | 0.0145 0.0137 0.0000 | 1.27 | 5.882 | 10 |
| 211 | H 41 | 0.0106 −0.0170 0.0000 | 0.64 | 2.476 | 10 |
| 212 | H 41 | −0.0098 0.0025 0.0173 | 0.01 | 2.121 | 10 |
| 213 | H 41 | 0.0145 0.0137 0.0000 | 0.63 | 3.722 | 10 |
| 214 | H 43 | 0.0106 −0.0170 0.0000 | 0.80 | 3.925 | 10 |
| 215 | H 43 | −0.0098 0.0025 0.0173 | 0.91 | 3.997 | 10 |
| 216 | H 43 | 0.0145 0.0137 0.0000 | 0.28 | 2.251 | 10 |
| 217 | H 45 | 0.0106 −0.0170 0.0000 | 0.91 | 3.689 | 10 |
| 218 | H 45 | −0.0098 0.0025 0.0173 | 0.76 | 3.853 | 10 |
| 219 | H 45 | 0.0145 0.0137 0.0000 | 0.62 | 3.978 | 10 |
| 220 | H 47 | 0.0106 −0.0170 0.0000 | 0.37 | 2.559 | 10 |
| 221 | H 47 | −0.0098 0.0025 0.0173 | 0.55 | 3.509 | 10 |
| 222 | H 47 | 0.0145 0.0137 0.0000 | 0.74 | 2.882 | 10 |
| 223 | H 49 | 0.0106 −0.0170 0.0000 | 1.03 | 3.893 | 10 |
| 224 | H 49 | −0.0098 0.0025 0.0173 | 0.82 | 3.925 | 10 |
| 225 | H 49 | 0.0145 0.0137 0.0000 | 0.58 | 3.875 | 10 |
| 226 | H 51 | 0.0106 −0.0170 0.0000 | 0.52 | 3.202 | 10 |
| 227 | H 51 | −0.0098 0.0025 0.0173 | 0.44 | 3.419 | 10 |
| 228 | H 51 | 0.0145 0.0137 0.0000 | 0.72 | 3.239 | 10 |
| 229 | H 53 | 0.0106 −0.0170 0.0000 | 0.71 | 4.206 | 10 |
| 230 | H 53 | −0.0098 0.0025 0.0173 | 0.61 | 4.169 | 10 |
| 231 | H 53 | 0.0145 0.0137 0.0000 | 1.09 | 3.580 | 10 |
| 232 | H 55 | 0.0106 −0.0170 0.0000 | 0.30 | 3.803 | 10 |
| 233 | H 55 | −0.0098 0.0025 0.0173 | 1.74 | 4.527 | 10 |
| 234 | H 55 | 0.0145 0.0137 0.0000 | 0.76 | 3.589 | 10 |
| 235 | Mg 57 | 0.0106 −0.0170 0.0000 | 1.05 | 6.133 | 10 |
| 236 | Mg 57 | −0.0098 0.0025 0.0173 | 1.42 | 7.735 | 10 |
| 237 | Mg 57 | 0.0145 0.0137 0.0000 | 1.49 | 7.031 | 10 |
| 238 | Mg 59 | 0.0106 −0.0170 0.0000 | 1.00 | 5.366 | 10 |
| 239 | Mg 59 | −0.0098 0.0025 0.0173 | 1.93 | 8.384 | 10 |
| 240 | Mg 59 | 0.0145 0.0137 0.0000 | 0.79 | 5.051 | 10 |
| 241 | Mg 61 | 0.0106 −0.0170 0.0000 | 1.49 | 7.704 | 10 |
| 242 | Mg 61 | −0.0098 0.0025 0.0173 | 1.49 | 7.344 | 10 |
| 243 | Mg 61 | 0.0145 0.0137 0.0000 | 0.98 | 5.591 | 10 |
| 244 | Mg 63 | 0.0106 −0.0170 0.0000 | 1.07 | 4.700 | 10 |
| 245 | Mg 63 | −0.0098 0.0025 0.0173 | 1.00 | 5.518 | 10 |
| 246 | Mg 63 | 0.0145 0.0137 0.0000 | 0.94 | 5.681 | 10 |
| 247 | Mg 65 | 0.0106 −0.0170 0.0000 | 1.31 | 6.017 | 10 |
| 248 | Mg 65 | −0.0098 0.0025 0.0173 | 1.91 | 8.629 | 10 |
| 249 | Mg 65 | 0.0145 0.0137 0.0000 | 0.80 | 4.307 | 10 |
| 250 | Mg 67 | 0.0106 −0.0170 0.0000 | 2.00 | 9.238 | 10 |
| 251 | Mg 67 | −0.0098 0.0025 0.0173 | 1.14 | 6.372 | 10 |
| 252 | Mg 67 | 0.0145 0.0137 0.0000 | 1.20 | 6.187 | 10 |
| 253 | Mg 69 | 0.0106 −0.0170 0.0000 | 1.40 | 6.389 | 10 |
| 254 | Mg 69 | −0.0098 0.0025 0.0173 | 1.47 | 7.737 | 10 |
| 255 | Mg 69 | 0.0145 0.0137 0.0000 | 1.28 | 6.076 | 10 |
| 256 | Mg 71 | 0.0106 −0.0170 0.0000 | 0.80 | 4.888 | 10 |
| 257 | Mg 71 | −0.0098 0.0025 0.0173 | 1.12 | 5.485 | 10 |
| 258 | Mg 71 | 0.0145 0.0137 0.0000 | 1.10 | 4.492 | 10 |
| 259 | S 73 | 0.0106 −0.0170 0.0000 | 1.40 | 6.847 | 10 |
| 260 | S 73 | −0.0098 0.0025 0.0173 | 1.76 | 5.869 | 10 |
| 261 | S 73 | 0.0145 0.0137 0.0000 | 1.10 | 6.427 | 10 |
| 262 | S 75 | 0.0106 −0.0170 0.0000 | 1.51 | 7.028 | 10 |
| 263 | S 75 | −0.0098 0.0025 0.0173 | 0.82 | 6.725 | 10 |
| 264 | S 75 | 0.0145 0.0137 0.0000 | 2.27 | 7.476 | 10 |
| 265 | S 77 | 0.0106 −0.0170 0.0000 | 1.30 | 6.488 | 10 |
| 266 | S 77 | −0.0098 0.0025 0.0173 | 1.17 | 4.620 | 10 |
| 267 | S 77 | 0.0145 0.0137 0.0000 | 1.20 | 6.192 | 10 |
| 268 | S 79 | 0.0106 −0.0170 0.0000 | 1.61 | 6.089 | 10 |
| 269 | S 79 | −0.0098 0.0025 0.0173 | 0.35 | 5.063 | 10 |
| 270 | S 79 | 0.0145 0.0137 0.0000 | 1.46 | 6.234 | 10 |
| 271 | Ca 81 | 0.0106 −0.0170 0.0000 | 1.36 | 7.168 | 10 |
| 272 | Ca 81 | −0.0098 0.0025 0.0173 | 1.53 | 7.655 | 10 |
| 273 | Ca 81 | 0.0145 0.0137 0.0000 | 0.54 | 5.924 | 10 |
| 274 | Ca 83 | 0.0106 −0.0170 0.0000 | 0.45 | 5.300 | 10 |
| 275 | Ca 83 | −0.0098 0.0025 0.0173 | 1.30 | 5.599 | 10 |
| 276 | Ca 83 | 0.0145 0.0137 0.0000 | 1.41 | 6.834 | 10 |
| 277 | Ca 85 | 0.0106 −0.0170 0.0000 | 1.83 | 7.206 | 10 |
| 278 | Ca 85 | −0.0098 0.0025 0.0173 | 1.29 | 6.966 | 10 |
| 279 | Ca 85 | 0.0145 0.0137 0.0000 | 1.19 | 6.559 | 10 |
| 280 | Ca 87 | 0.0106 −0.0170 0.0000 | 1.35 | 6.993 | 10 |
| 281 | Ca 87 | −0.0098 0.0025 0.0173 | 1.52 | 6.839 | 10 |
| 282 | Ca 87 | 0.0145 0.0137 0.0000 | 0.98 | 6.671 | 10 |
| 283 | Ca 89 | 0.0106 −0.0170 0.0000 | 1.14 | 6.182 | 10 |
| 284 | Ca 89 | −0.0098 0.0025 0.0173 | 1.19 | 7.618 | 10 |
| 285 | Ca 89 | 0.0145 0.0137 0.0000 | 2.19 | 7.242 | 10 |
| 286 | Ca 91 | 0.0106 −0.0170 0.0000 | 1.38 | 6.451 | 10 |
| 287 | Ca 91 | −0.0098 0.0025 0.0173 | 1.08 | 5.601 | 10 |
| 288 | Ca 91 | 0.0145 0.0137 0.0000 | 0.64 | 6.260 | 10 |
| 289 | Ca 93 | 0.0106 −0.0170 0.0000 | 0.35 | 5.694 | 10 |
| 290 | Ca 93 | −0.0098 0.0025 0.0173 | 1.45 | 5.891 | 10 |
| 291 | Ca 93 | 0.0145 0.0137 0.0000 | 1.55 | 8.291 | 10 |
| 292 | Ca 95 | 0.0106 −0.0170 0.0000 | 1.77 | 7.586 | 10 |
| 293 | Ca 95 | −0.0098 0.0025 0.0173 | 1.43 | 7.306 | 10 |
| 294 | Ca 95 | 0.0145 0.0137 0.0000 | 1.24 | 5.951 | 10 |
| 295 | Ca 97 | 0.0106 −0.0170 0.0000 | 1.16 | 6.726 | 10 |
| 296 | Ca 97 | −0.0098 0.0025 0.0173 | 1.52 | 8.664 | 10 |
| 297 | Ca 97 | 0.0145 0.0137 0.0000 | 1.72 | 7.998 | 10 |
| 298 | Ca 99 | 0.0106 −0.0170 0.0000 | 1.38 | 7.658 | 10 |
| 299 | Ca 99 | −0.0098 0.0025 0.0173 | 1.16 | 6.564 | 10 |
| 300 | Ca 99 | 0.0145 0.0137 0.0000 | 2.07 | 7.059 | 10 |

## The run that the report quotes

```
DAV:   4    -0.626944480997E+03    0.26343E-01   -0.50022E-02   808   0.544E-01    0.541E-01
DAV:   5    -0.626944327922E+03    0.15307E-03   -0.21295E-02   832   0.308E-01    0.187E-01
DAV:   6    -0.626944342293E+03   -0.14371E-04   -0.21313E-03   864   0.113E-01    0.155E-01
DAV:   7    -0.626944341419E+03    0.87423E-06   -0.29681E-04   784   0.333E-02    0.953E-02
DAV:   8    -0.626944357026E+03   -0.15608E-04   -0.18145E-04   848   0.353E-02    0.323E-02
DAV:   9    -0.626944334275E+03    0.22752E-04   -0.36944E-05   648   0.172E-02    0.227E-02
DAV:  10    -0.626944332450E+03    0.18247E-05   -0.14417E-05   536   0.836E-03
   1 F= -.62694433E+03 E0= -.62694433E+03  d E =-.264483E-11
```

```
  FREE ENERGIE OF THE ION-ELECTRON SYSTEM (eV)
  ---------------------------------------------------
  free  energy   TOTEN  =      -626.94433245 eV

  energy  without entropy=     -626.94433245  energy(sigma->0) =     -626.94433245
 POSITION                                       TOTAL-FORCE (eV/Angst)
 -----------------------------------------------------------------------------------
     -2.09146      5.04969     -4.68754        -0.004541      0.013636     -0.027906
     -3.97012     -3.64839     -4.69781        -0.010405      0.021118     -0.019516
     -9.36408     -2.58684     -5.82619         0.009501     -0.016083      0.015575
     -2.04282     -2.58440     -5.81218         0.009514     -0.013773      0.015979
     -2.54025      0.59241     -6.88412        -0.004489      0.018580     -0.025241
     -4.41891     -8.10568     -6.89439        -0.007390      0.015519     -0.025554
    -11.33990     -3.19393     -2.25496         0.008650     -0.005906     -0.006276
     -4.01864     -3.19149     -2.24096         0.007694     -0.009400     -0.006670
      1.45162     -2.89452     -8.21406        -0.017224      0.012374     -0.002161
     -5.86964     -2.89695     -8.22807        -0.017960      0.012780     -0.002556
     -1.48314      3.08914     -6.31463         0.036286     -0.001817     -0.069078
     -3.36180     -5.60894     -6.32489         0.016062     -0.000524      0.002471
     -4.01617      1.48160     -5.06263         0.008177      0.019919      0.013191
     -5.89483     -7.21649     -5.07290         0.008609      0.023903      0.018869
     -5.53435     -0.38344     -4.11114         0.002634      0.000664     -0.007455
      1.78690     -0.38100     -4.09713         0.002861      0.002887     -0.008341
     -3.62686      3.55514     -3.38291        -0.002310      0.006901     -0.002095
     -5.50552     -5.14294     -3.39318        -0.007693      0.008002      0.006900
     -7.78762      0.95421     -5.33937        -0.015419     -0.017684     -0.002659
     -0.46637      0.95665     -5.32536        -0.017539     -0.006853     -0.004296
     -2.01551      1.68899     -3.28144         0.013927      0.020565     -0.029361
     -9.33676      1.68655     -3.29544         0.008085      0.005634     -0.006193
     -0.33656      5.73704     -8.18586        -0.012233     -0.002096      0.001108
     -2.21522     -2.96104     -8.19613        -0.011672     -0.000924      0.000163
     -2.25974     -7.87867     -8.58807        -0.005929     -0.009239      0.014000
     -0.38109      0.81941     -8.57781        -0.006674     -0.008254      0.016058
     -0.50295     -1.20381     -7.28918         0.001068      0.002228     -0.012727
     -7.82420     -1.20625     -7.30318         0.001010      0.000257     -0.013618
     -5.69082      2.03736     -3.17101        -0.001393      0.000232     -0.006683
     -7.56948     -6.66072     -3.18128         0.002618      0.002485     -0.008073
     -5.58132      4.86910     -4.57074        -0.001851      0.010328     -0.003294
     -7.45998     -3.82898     -4.58101         0.000679      0.007042     -0.002128
     -5.55759      0.81737     -6.99168         0.004357      0.001921     -0.009190
      1.76366      0.81981     -6.97767         0.002768      0.002999     -0.007191
     -5.65156      5.36622     -2.14992         0.000740     -0.013201      0.002552
     -7.53022     -3.33186     -2.16019         0.002640     -0.014155      0.001509
     -0.52306     -1.36135     -4.13614        -0.008961      0.012668     -0.018658
     -7.84432     -1.36379     -4.15015        -0.008684      0.010152     -0.017096
     -6.35750      3.13496     -6.02923        -0.001074     -0.004449     -0.000869
     -8.23616     -5.56313     -6.03950        -0.008633     -0.004767      0.000557
     -9.73343     -5.10324     -3.24840         0.004132      0.006200      0.009402
     -7.85477      3.59484     -3.23813        -0.000592      0.008395      0.023090
    -10.42144     -0.84473     -4.57047         0.007072      0.004884     -0.003647
     -3.10018     -0.84229     -4.55646         0.007558      0.004815     -0.004242
     -9.40910     -6.77904     -1.27057         0.002943      0.010179      0.000774
     -7.53044      1.91905     -1.26031         0.001268      0.010950      0.000683
      1.64990     -2.17425     -5.84490        -0.001701     -0.009917      0.008109
     -5.67135     -2.17669     -5.85891        -0.002402     -0.010184      0.008702
     -3.89474      1.95280     -1.20202        -0.001511      0.012454     -0.001294
    -11.21599      1.95036     -1.21603        -0.000023      0.014184     -0.004244
     -3.95029      3.66418     -6.34750         0.007363     -0.007881      0.013596
     -5.82895     -5.03390     -6.35777        -0.000645     -0.007035      0.016007
     -4.01388      0.72937     -8.91990        -0.010893     -0.014957      0.008766
      3.30738      0.73181     -8.90589        -0.011718     -0.015776      0.010109
      3.28692     -1.24206     -7.39716         0.014387     -0.019235     -0.037384
     -4.03433     -1.24450     -7.41117         0.015300     -0.017766     -0.037467
     -1.46282     -0.65778     -5.71419        -0.000544     -0.014793      0.011388
     -8.78407     -0.66022     -5.72820         0.003343     -0.007308      0.010239
     -1.94693      3.11084     -4.54119        -0.036951     -0.016848      0.166501
     -3.83536     -5.58474     -4.53419         0.013089      0.002410     -0.006989
    -11.24569     -2.35116     -0.52130         0.007985      0.000862      0.000703
     -3.92444     -2.34872     -0.50729         0.007066      0.002982      0.002174
     -7.36066      1.94093     -7.04341         0.003266      0.009561      0.006055
     -0.03940      1.94337     -7.02940         0.014049      0.002515     -0.009446
     -4.65312     -0.39049     -5.77869        -0.002401      0.006949     -0.010065
      2.66813     -0.38805     -5.76469         0.000083      0.004540     -0.011601
     -5.10719      3.03594     -4.68274         0.008655      0.008570      0.016007
     -6.98585     -5.66214     -4.69300        -0.000951      0.007576      0.009137
     -5.68212      6.32682     -0.46434        -0.006804      0.003043     -0.001979
     -7.56077     -2.37126     -0.47460        -0.007517      0.002491     -0.000134
     -3.85018      2.08806     -7.55985        -0.010627     -0.014637     -0.004831
     -5.72884     -6.61002     -7.57011        -0.001137     -0.012373     -0.002664
    -13.05725     -0.68997     -1.17618         0.006959      0.006766     -0.029939
     -5.73600     -0.68753     -1.16217         0.006330      0.005364     -0.029409
     -2.26132      3.33308     -9.17878        -0.035807     -0.018333      0.017918
     -4.13998     -5.36500     -9.18904        -0.036257     -0.016693      0.013724
     -9.37610     -0.74334     -1.30085         0.002284      0.002409     -0.013030
     -2.05485     -0.74090     -1.28685         0.002238     -0.001028     -0.011660
     -0.39582     -5.41575     -9.03398        -0.021817      0.008256      0.024418
      1.48284      3.28234     -9.02372        -0.025011      0.008682      0.028638
     -2.25463     -0.67806     -8.79667         0.029745      0.014496      0.014331
     -4.13329     -9.37615     -8.80693         0.029660      0.016367      0.014739
     -3.94354      6.03964     -3.60487         0.020903     -0.035021      0.005619
     -5.82220     -2.65844     -3.61514         0.019543     -0.022839      0.004562
     -2.16821      5.22875     -6.94708        -0.013088      0.033736     -0.012186
     -4.04687     -3.46934     -6.95734        -0.008320      0.017070     -0.001741
     -7.41825      0.56911     -3.04683         0.018539      0.008668     -0.001561
     -0.09699      0.57155     -3.03282         0.014178      0.010011      0.004255
     -2.05091      3.22639     -1.41538        -0.032495     -0.023659     -0.028004
     -9.37216      3.22396     -1.42939        -0.028922     -0.024355      0.005966
     -5.87099     -0.66673     -8.74974         0.023182      0.019743      0.012436
      1.45027     -0.66429     -8.73573         0.024345      0.019987      0.010091
     -9.41379     -2.85498     -3.54817         0.030059     -0.027223      0.010302
     -2.09253     -2.85254     -3.53416         0.033060     -0.026363      0.006298
     -0.29094     -3.47892     -6.89732        -0.012673      0.008288     -0.004759
     -7.61219     -3.48136     -6.91133        -0.008507      0.011491     -0.007329
     -3.89993      0.59182     -2.93046         0.005954      0.002371      0.011063
    -11.22118      0.58938     -2.94446         0.001148     -0.008955      0.015096
     -5.72847      3.23098     -1.22901        -0.017453     -0.024052     -0.007445
     -7.60713     -5.46710     -1.23928        -0.024724     -0.023701     -0.001898
 -----------------------------------------------------------------------------------
    total drift:                               -0.004214      0.005651      0.000527
```

## Frequencies at the wave vectors that the supercell holds, in THz

(0.500, 0.500, 0.500): 2.38 2.60 2.81 2.92 3.13 3.44 3.49 3.51 3.64 3.79 3.95 4.07 4.22 4.22 4.27 4.50 4.56 4.64 4.66 4.75 4.85 4.99 5.10 5.20 5.23 5.32 5.44 5.48 5.57 5.64 5.75 5.84 5.89 5.93 6.05 6.13 6.22 6.28 6.31 6.45 6.57 6.60 6.64 6.74 6.86 6.98 7.20 7.26 7.34 7.48 7.60 7.65 7.94 8.06 8.10 8.28 8.36 8.44 8.60 8.86 8.87 9.05 9.15 9.26 9.67 9.72 14.22 14.62 16.53 17.28 18.74 19.01 19.19 19.36 19.73 20.61 21.05 21.38 21.90 22.39 22.57 22.81 22.92 23.63 23.97 24.08 24.34 24.59 24.68 24.94 25.31 25.59 25.64 25.87 26.01 26.44 27.04 27.11 27.34 27.60 27.73 27.81 27.94 28.21 28.42 28.54 28.63 29.00 29.04 29.64 29.69 29.80 30.08 30.22 30.44 30.78 30.90 31.02 31.20 31.30 31.65 31.78 32.02 32.18 32.29 32.71 32.77 32.87 33.12 33.29 33.84 34.15 34.52 34.78 34.96 35.04 35.61 35.65 35.92 36.08 36.48 36.96 37.36 37.49 38.32 38.51 39.14 39.50 39.98 47.18

Further known sources of error: the phonons' missing dipole–dipole term.
